# Thermal expansion and heat capacity: Au5I4Cl, polymorph S531

The nominal charges in Au5I4Cl are Au +1, I -1 and Cl -1.

Thermal expansion and heat capacity of polymorph S531, from harmonic phonons in the learned potential
| At 300 K | Value | Error bar | The bar covers |
| --- | --- | --- | --- |
| Volume expansion, first order (10⁻⁶/K) | 124.4 | ±42.1 | supercell, mesh and strain; the two theories |
| Volume expansion, quasi-harmonic over volume (10⁻⁶/K) | 166.4 | ±45.3 | the two theories; the fit's range |
| Grüneisen parameter, αBV/Cv | 1.51 | ±0.51 | supercell, mesh and strain; the two theories |
| Cp (J/(K mol of atoms)) | 26.18 | ±0.82 | supercell, mesh and strain; the expansion's bar |
| Vibrational entropy (J/(K mol of atoms)) | 52.94 | ±0.02 | supercell, mesh and strain |
| Static bulk modulus (GPa) | 16.3 | ±0.1 | supercell, mesh and strain |
| Bulk modulus, quasi-harmonic over volume (GPa) | 11.1 | ±0.7 | the fit's range |
| Cp (J/(g K)) | 0.171 | ±0.005 | supercell, mesh and strain; the expansion's bar |
| Debye temperature of the hot limit, from the mean square frequency (K) | 224 | not calculated | nothing |

Linear expansion of S531 at 300 K, to first order (10⁻⁶/K)
| Run | Along a | Along b | Along c | Least principal value | Middle | Greatest |
| --- | --- | --- | --- | --- | --- | --- |
| Main | 94.6 | 64.2 | −34.5 | −34.5 | 64.2 | 94.6 |
| Repeated with other settings | 88.0 | 66.1 | −31.9 | −31.9 | 66.1 | 88.0 |

Against temperature
| T (K) | Volume expansion, first order (10⁻⁶/K) | Volume expansion, quasi-harmonic over volume (10⁻⁶/K) | Cp, first order (J/(g K)) | Bulk modulus, quasi-harmonic over volume (GPa) |
| --- | --- | --- | --- | --- |
| 100 | 119.4 | 125.9 | 0.140 | 14.6 |
| 200 | 123.5 | 145.2 | 0.162 | 12.9 |
| 300 | 124.4 | 166.4 | 0.171 | 11.1 |

Sources of the error bar on the first-order volume expansion of S531, added in quadrature
| Source | Arithmetic | Change (10⁻⁶/K) |
| --- | --- | --- |
| supercell, mesh and strain | 122.28 − 124.40 | −2.12 |
| the two theories | 166.43 − 124.40 | 42.03 |

Limits and warnings
No bar covers anharmonicity beyond the quasi-harmonic level or the functional's error.
In S531 41% of the rms force at 300 K isn't harmonic, so its values at that temperature and above are rough.
No separate long-range electric term is added to the phonons, so the splitting of longitudinal from transverse optical modes is missing at Γ and rough near it.
Values above room temperature assume that the phase survives.

Wall time and hardware
The relaxation and the phonons at rest, under strain and at each volume, with their tests, in the learned potential, for S531 (20 atoms in the cell): 26 s on one H100 and 20 CPU cores, both shared with up to five other calculations.
